# Self-consistent phonons for S2: LiAgH2O2

Its self-consistent runs, the preliminary ones and those for corrections included. Energies and band edges depend on the cutoff and k-points, and different programs and functionals share no zero. A gap that is reported also takes in k-points off these meshes
| Program | Functional | Cutoff (eV) | Cell | Å³/atom | k-points | Energy (eV) | Band edges on its mesh (eV) | Pressure (GPa) | Largest force (eV/Å) |
| --- | --- | --- | --- | --- | --- | --- | --- | --- | --- |
| Our DFT code | r2scan+rvv10 | 500 | Li4Ag4O8H8 | 9.223 | 18 | −35909.15828 | 6.1913 8.2021 | −0.217 | 0.0415 |
| Our DFT code | r2scan+rvv10 | 500 | Li4Ag4O8H8 | 9.197 | 18 | −35909.16143 | 6.2379 8.2318 | −0.001 | 0.0038 |
| Our DFT code | r2scan+rvv10 | 500 | Li4Ag4O8H8 | 9.197 | 63 | −35909.16136 | 6.2379 8.2318 | −0.001 | 0.0037 |
| Our DFT code | r2scan+rvv10 | 500 | Li4Ag4O8H8 | 9.197 | 24 | −35909.16154 | 6.2157 8.3714 | −0.003 | 0.0036 |
| Our DFT code | r2scan+rvv10 | 500 | Li8Ag8O16H16 | 9.378 | 12 | −71812.90462 | 5.9524 7.9057 | −0.093 | 13.3608 |
| Our DFT code | r2scan+rvv10 | 500 | Li8Ag8O16H16 | 9.378 | 12 | −71814.05972 | 6.0116 8.0351 | 0.640 | 10.5930 |
| Our DFT code | r2scan+rvv10 | 500 | Li8Ag8O16H16 | 9.378 | 12 | −71813.17243 | 5.9012 7.8845 | −2.524 | 9.6507 |
| Our DFT code | r2scan+rvv10 | 500 | Li8Ag8O16H16 | 9.378 | 12 | −71811.26594 | 6.0281 8.1786 | 3.200 | 33.8916 |
| Our DFT code | r2scan+rvv10 | 500 | Li8Ag8O16H16 | 9.378 | 12 | −71813.23440 | 5.8180 7.7555 | −0.884 | 9.1102 |
| Our DFT code | r2scan+rvv10 | 500 | Li8Ag8O16H16 | 9.378 | 12 | −71814.86535 | 5.8363 7.8382 | 0.951 | 7.3662 |
| Our DFT code | r2scan+rvv10 | 500 | Li8Ag8O16H16 | 9.378 | 12 | −71810.55660 | 5.9201 7.9705 | 2.045 | 32.5255 |
| Our DFT code | r2scan+rvv10 | 500 | Li8Ag8O16H16 | 9.378 | 12 | −71815.03055 | 5.9246 7.9252 | −1.620 | 3.9191 |
| Our DFT code | r2scan+rvv10 | 500 | Li8Ag8O16H16 | 9.378 | 12 | −71814.65596 | 6.0159 8.0746 | 0.022 | 5.8004 |
| Our DFT code | r2scan+rvv10 | 500 | Li8Ag8O16H16 | 9.378 | 12 | −71815.02277 | 5.9862 8.0302 | −1.229 | 9.5406 |
| Our DFT code | r2scan+rvv10 | 500 | Li8Ag8O16H16 | 9.378 | 12 | −71814.22210 | 5.9123 7.9439 | −0.851 | 11.7171 |
| Our DFT code | r2scan+rvv10 | 500 | Li8Ag8O16H16 | 9.378 | 12 | −71813.18404 | 5.9195 7.8869 | −1.663 | 6.7668 |
| Our DFT code | r2scan+rvv10 | 500 | Li8Ag8O16H16 | 9.378 | 12 | −71813.52428 | 5.8871 7.8908 | −3.160 | 7.6814 |
| Our DFT code | r2scan+rvv10 | 500 | Li8Ag8O16H16 | 9.378 | 12 | −71813.65537 | 5.8135 7.7223 | −1.196 | 11.3060 |
